# Thermal expansion and heat capacity: Ca9Ge4Kr5O27, polymorph S66

The nominal charges in Ca9Ge4Kr5O27 are Ca +2, Ge +4, Kr +4 and O -2.

The phonons here are calculated in the learned interatomic potential that was used for the structure search.

## Polymorph S66

The structure (P1, 45 atoms) was taken from DFT and relaxed again in the learned potential, since phonons need a structure at rest in the forces that are used. Its volume went from 18.639 to 19.676 Å³ per atom, a change of 5.6%, and the furthest that an atom moved within the cell was 1.661 Å. The conventional cell is then a = 5.768, b = 8.283 and c = 18.923 Å, with α = 100.3°, β = 84.5° and γ = 91.4°.

The force constants come from moving each of the 45 atoms of the primitive cell by ±0.02 Å along three axes, in a supercell of 2205 atoms whose shortest repeat is 37.6 Å. On a mesh of 12×8×4 wave vectors, which avoids Γ, the frequencies reach 48.18 THz and average 9.41 THz. As interpolated, the lowest is imaginary, at 0.54i THz, and the 0.69% of the modes that are imaginary or under 0.1 THz are left out of every sum.

The softest interpolated modes were calculated again in supercells that hold their wave vectors, which are given in the conventional cell's reciprocal axes.

| q | Atoms in the supercell | Lowest mode as interpolated (THz) | Calculated directly (THz) |
| --- | --- | --- | --- |
| (1/2, 1/2, 0) | 90 | 0.56i | 0.51i |

The harmonic modes give the following.

| T (K) | Heat capacity at a fixed cell (J/(K mol of atoms)) | Vibrational entropy (J/(K mol of atoms)) |
| --- | --- | --- |
| 50 | 7.26 | 6.91 |
| 100 | 11.88 | 13.45 |
| 150 | 15.03 | 18.91 |
| 200 | 17.17 | 23.54 |
| 250 | 18.71 | 27.55 |
| 300 | 19.85 | 31.06 |
| 350 | 20.71 | 34.19 |
| 400 | 21.37 | 37.00 |
| 450 | 21.89 | 39.55 |
| 500 | 22.30 | 41.88 |
| 600 | 22.91 | 46.00 |
| 700 | 23.33 | 49.57 |
| 800 | 23.62 | 52.70 |
| 900 | 23.84 | 55.50 |
| 1000 | 24.00 | 58.02 |

As a test, six supercells were drawn from the harmonic phonons' own distribution of displacements, with zero-point motion. This is the rms force that the harmonic constants miss in them, as a share of the whole, at the first of 100, 300 and 600 K where it passes 40%. The test's supercell is smaller than the phonons', and has harmonic constants of its own. A large share need not shift an element's mean frequency much.

| T (K) | All atoms of S66 | O | Ca | Ge | Kr |
| --- | --- | --- | --- | --- | --- |
| 100 | 83% | 87% | 26% | 20% | 74% |

Polymorph S66's thermal expansion couldn't be calculated. To first order, warming to 300 K would strain it by 3.5% in the mean and 16.0% along one direction, and that theory is used only up to 1.7% and 3%. On the 12×8×4 mesh that gives the expansion, which can miss softer modes between its points, its lowest interpolated branch reaches 0.54i THz, and so soft a branch can make the strains from warming far too large. For these phonons DFT's structure of S66 was relaxed afresh in the learned potential, which changed it by 5.6% in volume and up to 1.66 Å in an atom's place. The phonons are those of the result, which can differ from the search's structure too. With the force constants interpolated between the supercell's own wave vectors, S66 has imaginary modes down to 0.56i THz, which are left out of any sum that meets them. At q = (1/2, 1/2, 0) in the conventional cell's reciprocal axes, interpolation gives 0.56i THz, and a supercell that holds that wave vector gives 0.51i THz. So the structure may distort when cold, and values that hang on the lowest modes are unsure. The potential has no spins, so magnetic order, its heat capacity and its coupling to the lattice are left out. In S66 83% of the rms force at 100 K isn't harmonic, so its values at that temperature and above are rough. No separate long-range electric term is added to the phonons, so the splitting of longitudinal from transverse optical modes is missing at Γ and rough near it. Values above room temperature assume that the phase survives.
